# A search for the voltage window for F3-1: Zn5SbSe4SCl3

Its self-consistent runs, the preliminary ones and those for corrections included. Energies and band edges depend on the cutoff and k-points, and different programs and functionals share no zero
| Program | Functional | Cutoff (eV) | Cell | Å³/atom | k-points | Energy (eV) | Pressure (GPa) | Largest force (eV/Å) |
| --- | --- | --- | --- | --- | --- | --- | --- | --- |
| VASP | r2scan+rvv10 (spin) | 500 | Zn2Cl4 | 25.103 | 9 | −48.35465 |  | 0.0383 |
| VASP | r2scan+rvv10 | 600 | Zn2Cl4 | 23.543 | 6 | −48.38713 | 0.011 | 0.0022 |
| VASP | r2scan+rvv10 | 600 | Zn2Cl4 | 23.543 | 24 | −48.38867 | 0.083 | 0.0031 |
| VASP | r2scan+rvv10 (spin) | 500 | Zn1S1 | 19.557 | 10 | −18.26099 |  | 0.0000 |
| VASP | r2scan+rvv10 | 600 | Zn1S1 | 19.424 | 8 | −18.22791 | 0.002 | 0.0000 |
| VASP | r2scan+rvv10 | 600 | Zn1S1 | 19.424 | 29 | −18.27162 | −0.168 | 0.0000 |
| VASP | r2scan+rvv10 (spin) | 500 | Sb8Se12 | 29.116 | 8 | −378.35969 |  | 0.1003 |
| VASP | r2scan+rvv10 | 600 | Sb8Se12 | 28.109 | 4 | −378.30953 | −0.009 | 0.0081 |
| VASP | r2scan+rvv10 | 600 | Sb8Se12 | 28.109 | 15 | −378.35303 | −0.016 | 0.0718 |
| VASP | r2scan+rvv10 (spin) | 500 | Zn1Se1 | 22.706 | 10 | −24.29481 |  | 0.0000 |
| VASP | r2scan+rvv10 | 600 | Zn1Se1 | 22.578 | 8 | −24.25036 | −0.082 | 0.0000 |
| VASP | r2scan+rvv10 | 600 | Zn1Se1 | 22.578 | 22 | −24.31067 | −0.238 | 0.0000 |
| VASP | r2scan+rvv10 (spin) | 500 | Li4Zn2Cl8 | 19.526 | 3 | −104.60583 |  | 0.0143 |
| VASP | r2scan+rvv10 | 600 | Li4Zn2Cl8 | 19.246 | 3 | −104.64011 | −0.006 | 0.0003 |
| VASP | r2scan+rvv10 | 600 | Li4Zn2Cl8 | 19.246 | 8 | −104.64096 | 0.081 | 0.0013 |
| VASP | r2scan+rvv10 (spin) | 500 | Zn12Cl24 | 26.457 | 4 | −289.82861 |  | 0.0721 |
| VASP | r2scan+rvv10 | 600 | Zn12Cl24 | 23.928 | 3 | −290.22996 | 0.005 | 0.0191 |
| VASP | r2scan+rvv10 | 600 | Zn12Cl24 | 23.928 | 11 | −290.23431 | 0.042 | 0.0180 |
| VASP | r2scan+rvv10 (spin) | 500 | Sb8Se6 | 29.200 | 5 | −290.22396 |  | 0.1624 |
| VASP | r2scan+rvv10 | 600 | Sb8Se6 | 28.512 | 8 | −290.22744 | −0.024 | 0.0198 |
| VASP | r2scan+rvv10 | 600 | Sb8Se6 | 28.512 | 21 | −290.19074 | 0.059 | 0.0409 |
| VASP | r2scan+rvv10 (spin) | 500 | Li2Zn2Cl6 | 23.780 | 9 | −76.30243 |  | 0.0521 |
| VASP | r2scan+rvv10 | 600 | Li2Zn2Cl6 | 21.239 | 9 | −76.43121 | 0.077 | 0.0110 |
| VASP | r2scan+rvv10 | 600 | Li2Zn2Cl6 | 21.264 | 9 | −76.43137 | −0.001 | 0.0076 |
| VASP | r2scan+rvv10 | 600 | Li2Zn2Cl6 | 21.264 | 30 | −76.43291 | 0.071 | 0.0075 |
| VASP | r2scan+rvv10 (spin) | 500 | Zn5Se4S1 | 22.088 | 5 | −115.35678 |  | 0.0807 |
| VASP | r2scan+rvv10 | 600 | Zn5Se4S1 | 21.875 | 4 | −115.29045 | −0.047 | 0.0010 |
| VASP | r2scan+rvv10 | 600 | Zn5Se4S1 | 21.875 | 16 | −115.43449 | −0.145 | 0.0168 |
